# A search for the first reaction for S3: Ba3Ta4Ga13

Its self-consistent runs, the preliminary ones and those for corrections included. Energies and band edges depend on the cutoff and k-points, and different programs and functionals share no zero
| Program | Functional | Cutoff (eV) | Cell | Å³/atom | k-points | Energy (eV) | Pressure (GPa) | Largest force (eV/Å) |
| --- | --- | --- | --- | --- | --- | --- | --- | --- |
| VASP | r2scan+rvv10 (spin) | 500 | Ba1Ga2 | 28.707 | 15 | −51.00411 |  | 0.0000 |
| VASP | r2scan+rvv10 | 600 | Ba1Ga2 | 28.272 | 15 | −51.02830 | 0.007 | 0.0000 |
| VASP | r2scan+rvv10 | 600 | Ba1Ga2 | 28.272 | 114 | −51.05437 | 0.222 | 0.0000 |
| VASP | r2scan+rvv10 (spin) | 500 | Ba1Ga4 | 22.231 | 12 | −73.85147 |  | 0.1850 |
| VASP | r2scan+rvv10 | 600 | Ba1Ga4 | 22.126 | 12 | −73.86930 | −0.088 | 0.0120 |
| VASP | r2scan+rvv10 | 600 | Ba1Ga4 | 22.126 | 48 | −73.90116 | −0.183 | 0.2568 |
| VASP | r2scan+rvv10 | 600 | Ba1Ga4 | 22.015 | 48 | −73.90841 | 0.014 | 0.0093 |
| VASP | r2scan+rvv10 (spin) | 500 | Ta6Ga4 | 16.496 | 11 | −351.79909 |  | 0.3472 |
| VASP | r2scan+rvv10 | 600 | Ta6Ga4 | 16.284 | 12 | −351.97831 | 0.094 | 0.0262 |
| VASP | r2scan+rvv10 (spin) | 500 | Ta6Ga4 | 16.284 | 27 | −351.90758 |  | 0.0653 |
| VASP | r2scan+rvv10 | 500 | Ta6Ga4 | 16.284 | 27 | −351.90759 |  | 0.0655 |
| VASP | r2scan+rvv10 | 600 | Ta6Ga4 | 16.284 | 42 | −351.94424 | 0.159 | 0.0367 |
| VASP | r2scan+rvv10 | 600 | O1H2 | 650.000 | 1 | −15.06425 | −0.002 | 0.0013 |
| VASP | r2scan+rvv10 | 600 | O1H2 | 650.000 | 1 | −15.06426 | −0.002 | 0.0012 |
| VASP | r2scan+rvv10 (spin) | 500 | H24O12 | 7.553 | 6 | −189.25167 |  | 0.1471 |
| VASP | r2scan+rvv10 | 600 | H24O12 | 7.623 | 6 | −189.36414 | 0.038 | 0.0126 |
| VASP | r2scan+rvv10 | 600 | H24O12 | 7.623 | 16 | −189.36403 | −0.232 | 0.0126 |
| VASP | r2scan+rvv10 (spin) | 500 | H24O12 | 7.799 | 6 | −189.14530 |  | 0.1302 |
| VASP | r2scan+rvv10 | 600 | H24O12 | 7.701 | 6 | −189.29033 | 0.054 | 0.0072 |
| VASP | r2scan+rvv10 | 600 | H24O12 | 7.701 | 18 | −189.29000 | −0.189 | 0.0077 |
| VASP | r2scan+rvv10 (spin) | 500 | H8O4 | 6.227 | 12 | −63.04217 |  | 0.1829 |
| VASP | r2scan+rvv10 | 600 | H8O4 | 6.065 | 12 | −63.09342 | 0.128 | 0.0228 |
| VASP | r2scan+rvv10 | 600 | H8O4 | 6.065 | 40 | −63.09322 | −0.156 | 0.0229 |
| VASP | r2scan+rvv10 (spin) | 500 | Ga13Ta5 | 15.682 | 9 | −400.70076 |  | 0.1103 |
| VASP | r2scan+rvv10 | 600 | Ga13Ta5 | 15.592 | 16 | −400.77332 | 0.040 | 0.0042 |
| VASP | r2scan+rvv10 | 600 | Ga13Ta5 | 15.592 | 48 | −400.76567 | 0.085 | 0.0403 |
| VASP | r2scan+rvv10 (spin) | 500 | Ba1Ga2H2 | 17.433 | 13 | −58.89763 |  | 0.0927 |
| VASP | r2scan+rvv10 | 600 | Ba1Ga2H2 | 17.125 | 19 | −58.95611 | 0.033 | 0.0054 |
| VASP | r2scan+rvv10 | 600 | Ba1Ga2H2 | 17.125 | 72 | −58.99061 | 0.152 | 0.0217 |
| VASP | r2scan+rvv10 (spin) | 500 | Ba5Ta4O15 | 14.389 | 7 | −507.27321 |  | 0.1407 |
| VASP | r2scan+rvv10 | 600 | Ba5Ta4O15 | 14.223 | 3 | −507.29210 | 0.013 | 0.0112 |
| VASP | r2scan+rvv10 | 600 | Ba5Ta4O15 | 14.223 | 12 | −507.30339 | 0.010 | 0.0113 |
